# A comparison of methods: Mg3TeI10

The nominal charges in Mg3TeI10 are Mg +2, Te +4 and I -1.

VASP's OUTCAR for polymorph S1, relaxed in r2SCAN+D3(BJ)
  FREE ENERGIE OF THE ION-ELECTRON SYSTEM (eV)
  ---------------------------------------------------
  free  energy   TOTEN  =      -594.15760242 eV
  energy  without entropy=     -594.15760242  energy(sigma->0) =     -594.15760242
 Edisp (eV)   -4.04250
  in kB      -0.19638    -0.36170    -0.23608    -0.03994    -0.04618     0.03525
  external pressure =       -0.26 kB  Pullay stress =        0.00 kB
 VOLUME and BASIS-vectors are now :
 -----------------------------------------------------------------------------
  energy-cutoff  :      600.00
  volume of cell :     1042.52
      direct lattice vectors                 reciprocal lattice vectors
     7.218969024  0.000026819 -0.000836200     0.138522977 -0.047888442 -0.009807856
     3.608678520 10.438375116  0.000751329    -0.000003736  0.095803743 -0.029177817
     2.436279092  4.213700848 13.835140743     0.000008373 -0.000008097  0.072280705
  length of vectors
     7.218969073 11.044556863 14.666350944     0.146894902  0.100148401  0.072280706

VASP's OUTCAR for polymorph S1, relaxed in r2SCAN+D4
  FREE ENERGIE OF THE ION-ELECTRON SYSTEM (eV)
  ---------------------------------------------------
  free  energy   TOTEN  =      -593.16272681 eV
  energy  without entropy=     -593.16272681  energy(sigma->0) =     -593.16272681
  Edisp (eV):   -3.00009
  in kB      -0.24269    -0.41630    -0.22713    -0.03604    -0.04177     0.05679
  external pressure =       -0.30 kB  Pullay stress =        0.00 kB
 VOLUME and BASIS-vectors are now :
 -----------------------------------------------------------------------------
  energy-cutoff  :      600.00
  volume of cell :     1057.26
      direct lattice vectors                 reciprocal lattice vectors
     7.240349780  0.000112441  0.000623723     0.138116456 -0.047740452 -0.009755144
     3.619490120 10.471018940  0.002047467     0.000001011  0.095507001 -0.028951415
     2.446336252  4.227633301 13.946505096    -0.000006177 -0.000011886  0.071707238
  length of vectors
     7.240349808 11.078941762 14.777092027     0.146459786  0.099798656  0.071707239

VASP's OUTCAR for polymorph S3, relaxed in r2SCAN+D3(BJ)
  FREE ENERGIE OF THE ION-ELECTRON SYSTEM (eV)
  ---------------------------------------------------
  free  energy   TOTEN  =      -594.15618606 eV
  energy  without entropy=     -594.15618606  energy(sigma->0) =     -594.15618606
 Edisp (eV)   -4.05868
  in kB      -0.23245    -0.19201    -0.01377     0.04030     0.07410     0.02111
  external pressure =       -0.15 kB  Pullay stress =        0.00 kB
 VOLUME and BASIS-vectors are now :
 -----------------------------------------------------------------------------
  energy-cutoff  :      600.00
  volume of cell :     1038.78
      direct lattice vectors                 reciprocal lattice vectors
     7.217759503 -0.000269901 -0.040177119     0.138792328  0.048044104  0.043723363
    -3.607161003 10.432181542 -0.012774504     0.000085487  0.095904803  0.014713321
    -3.621593501 -2.117405157 13.822775343     0.000403491  0.000228276  0.072485055
  length of vectors
     7.217871329 11.038214775 14.445361272     0.153242549  0.097026906  0.072486538

VASP's OUTCAR for polymorph S3, relaxed in r2SCAN+D4
  FREE ENERGIE OF THE ION-ELECTRON SYSTEM (eV)
  ---------------------------------------------------
  free  energy   TOTEN  =      -593.15927138 eV
  energy  without entropy=     -593.15927138  energy(sigma->0) =     -593.15927138
  Edisp (eV):   -3.01059
  in kB      -0.28823    -0.27836    -0.06544     0.02444     0.02761    -0.07404
  external pressure =       -0.21 kB  Pullay stress =        0.00 kB
 VOLUME and BASIS-vectors are now :
 -----------------------------------------------------------------------------
  energy-cutoff  :      600.00
  volume of cell :     1053.83
      direct lattice vectors                 reciprocal lattice vectors
     7.239281488 -0.000317044 -0.036924268     0.138358078  0.047873340  0.043274920
    -3.617983806 10.464711742 -0.009322173     0.000078374  0.095599303  0.014544880
    -3.625966356 -2.117161639 13.935030707     0.000366666  0.000190806  0.071885990
  length of vectors
     7.239375661 11.072492293 14.553868429     0.152668049  0.096699464  0.071887179

VASP's OUTCAR for polymorph S3, relaxed in r2SCAN+rVV10
  FREE ENERGIE OF THE ION-ELECTRON SYSTEM (eV)
  ---------------------------------------------------
  free  energy   TOTEN  =      -584.65140541 eV
  energy  without entropy=     -584.65140541  energy(sigma->0) =     -584.65140541
  in kB      -0.02161    -0.26009     0.40216     0.04118    -0.03304    -0.53675
  external pressure =        0.04 kB  Pullay stress =        0.00 kB
 VOLUME and BASIS-vectors are now :
 -----------------------------------------------------------------------------
  energy-cutoff  :      600.00
  volume of cell :     1035.37
      direct lattice vectors                 reciprocal lattice vectors
     7.223805623 -0.000533158  0.030952187     0.138552790 -0.047905636 -0.029205208
     3.610572992 10.434567064  0.013024677     0.000069196  0.095829467 -0.014498644
     3.616860961  2.077797271 13.750560251    -0.000311945  0.000017064  0.072803783
  length of vectors
     7.223871953 11.041584886 14.369301721     0.149481670  0.096920082  0.072804453

VASP's OUTCAR for polymorph S2, relaxed in r2SCAN+D3(BJ)
  FREE ENERGIE OF THE ION-ELECTRON SYSTEM (eV)
  ---------------------------------------------------
  free  energy   TOTEN  =      -594.15721562 eV
  energy  without entropy=     -594.15721562  energy(sigma->0) =     -594.15721562
 Edisp (eV)   -4.05751
  in kB      -0.30372    -0.26463    -0.05302     0.00962     0.11538    -0.06170
  external pressure =       -0.21 kB  Pullay stress =        0.00 kB
 VOLUME and BASIS-vectors are now :
 -----------------------------------------------------------------------------
  energy-cutoff  :      600.00
  volume of cell :     1039.07
      direct lattice vectors                 reciprocal lattice vectors
     7.219324694  0.000070658 -0.012223037     0.138543362  0.047902154  0.015781474
    -3.608198793 10.434008179  0.005102246     0.000048361  0.095842931  0.029117914
    -0.122332303 -4.190931840 13.794845016     0.000122740  0.000006995  0.072494061
  length of vectors
     7.219335042 11.040274056 14.417927171     0.147437900  0.100168472  0.072494165

VASP's OUTCAR for polymorph S2, relaxed in r2SCAN+D4
  FREE ENERGIE OF THE ION-ELECTRON SYSTEM (eV)
  ---------------------------------------------------
  free  energy   TOTEN  =      -593.15995080 eV
  energy  without entropy=     -593.15995080  energy(sigma->0) =     -593.15995080
  Edisp (eV):   -3.00861
  in kB      -0.45555    -0.43148    -0.16120     0.00630     0.10424    -0.10543
  external pressure =       -0.35 kB  Pullay stress =        0.00 kB
 VOLUME and BASIS-vectors are now :
 -----------------------------------------------------------------------------
  energy-cutoff  :      600.00
  volume of cell :     1054.55
      direct lattice vectors                 reciprocal lattice vectors
     7.241677813  0.000042347 -0.013927125     0.138119429  0.047749077  0.015683506
    -3.619412039 10.467842633  0.005184015     0.000054982  0.095535377  0.028879557
    -0.125868967 -4.205526700 13.912384437     0.000138245  0.000012201  0.071883344
  length of vectors
     7.241691205 11.075915302 14.534673665     0.146979330  0.099805010  0.071883478

VASP's OUTCAR for polymorph S4, relaxed in r2SCAN+D3(BJ)
  FREE ENERGIE OF THE ION-ELECTRON SYSTEM (eV)
  ---------------------------------------------------
  free  energy   TOTEN  =      -594.15102769 eV
  energy  without entropy=     -594.15102769  energy(sigma->0) =     -594.15102769
 Edisp (eV)   -4.04726
  in kB      -0.23270    -0.37918    -0.07032    -0.01815     0.05009     0.19656
  external pressure =       -0.23 kB  Pullay stress =        0.00 kB
 VOLUME and BASIS-vectors are now :
 -----------------------------------------------------------------------------
  energy-cutoff  :      600.00
  volume of cell :     1041.24
      direct lattice vectors                 reciprocal lattice vectors
     7.219521467 -0.000101128  0.004115003     0.138505672  0.047888805  0.014622271
    -3.607978163 10.436995309 -0.006140627    -0.000015309  0.095824912  0.029212973
    -0.002294298 -4.213264314 13.820423044    -0.000041247  0.000028318  0.072365311
  length of vectors
     7.219522640 11.043025637 14.448380344     0.147278544  0.100178899  0.072365329

VASP's OUTCAR for polymorph S4, relaxed in r2SCAN+D4
  FREE ENERGIE OF THE ION-ELECTRON SYSTEM (eV)
  ---------------------------------------------------
  free  energy   TOTEN  =      -593.15637948 eV
  energy  without entropy=     -593.15637948  energy(sigma->0) =     -593.15637948
  Edisp (eV):   -3.00285
  in kB      -0.29726    -0.43942    -0.10680    -0.01704     0.04772     0.21261
  external pressure =       -0.28 kB  Pullay stress =        0.00 kB
 VOLUME and BASIS-vectors are now :
 -----------------------------------------------------------------------------
  energy-cutoff  :      600.00
  volume of cell :     1056.21
      direct lattice vectors                 reciprocal lattice vectors
     7.241005955 -0.000021749  0.005275148     0.138091949  0.047739328  0.014485374
    -3.618599930 10.469558560 -0.007605484    -0.000020827  0.095528867  0.028982864
    -0.000157300 -4.227577355 13.934291263    -0.000052289  0.000034068  0.071775736
  length of vectors
     7.241007876 11.077273119 14.561486302     0.146827299  0.099828709  0.071775764

VASP's OUTCAR for polymorph S5, relaxed in r2SCAN+D3(BJ)
  FREE ENERGIE OF THE ION-ELECTRON SYSTEM (eV)
  ---------------------------------------------------
  free  energy   TOTEN  =      -594.15283243 eV
  energy  without entropy=     -594.15283243  energy(sigma->0) =     -594.15283243
 Edisp (eV)   -4.04560
  in kB      -0.24146    -0.38768    -0.20128    -0.05112     0.09509     0.19328
  external pressure =       -0.28 kB  Pullay stress =        0.00 kB
 VOLUME and BASIS-vectors are now :
 -----------------------------------------------------------------------------
  energy-cutoff  :      600.00
  volume of cell :     1041.68
      direct lattice vectors                 reciprocal lattice vectors
     7.219193223 -0.000183781  0.004940741     0.138507740  0.047899765  0.019160195
    -3.608517385 10.436206989 -0.004398701    -0.000007468  0.095823773  0.014476704
    -1.190189234 -2.088850637 13.825844270    -0.000049499  0.000013369  0.072326072
  length of vectors
     7.219194916 11.042455949 14.033310984     0.147803568  0.096911147  0.072326091

VASP's OUTCAR for polymorph S5, relaxed in r2SCAN+D4
  FREE ENERGIE OF THE ION-ELECTRON SYSTEM (eV)
  ---------------------------------------------------
  free  energy   TOTEN  =      -593.15779619 eV
  energy  without entropy=     -593.15779619  energy(sigma->0) =     -593.15779619
  Edisp (eV):   -3.00170
  in kB      -0.32393    -0.46396    -0.22522    -0.04163     0.08641     0.20481
  external pressure =       -0.34 kB  Pullay stress =        0.00 kB
 VOLUME and BASIS-vectors are now :
 -----------------------------------------------------------------------------
  energy-cutoff  :      600.00
  volume of cell :     1056.67
      direct lattice vectors                 reciprocal lattice vectors
     7.241036272 -0.000210871  0.005395872     0.138089016  0.047748307  0.018995260
    -3.619473988 10.469261400 -0.004206605    -0.000007916  0.095520754  0.014355977
    -1.192942534 -2.094897298 13.938217534    -0.000053460  0.000010344  0.071742164
  length of vectors
     7.241038285 11.077276015 14.145162234     0.147340751  0.096593522  0.071742185

VASP's OUTCAR for polymorph S7, relaxed in r2SCAN+D3(BJ)
  FREE ENERGIE OF THE ION-ELECTRON SYSTEM (eV)
  ---------------------------------------------------
  free  energy   TOTEN  =      -594.14933403 eV
  energy  without entropy=     -594.14933403  energy(sigma->0) =     -594.14933403
 Edisp (eV)   -4.03420
  in kB      -0.35063    -0.30570    -0.29031     0.08958     0.03044    -0.12535
  external pressure =       -0.32 kB  Pullay stress =        0.00 kB
 VOLUME and BASIS-vectors are now :
 -----------------------------------------------------------------------------
  energy-cutoff  :      600.00
  volume of cell :     1044.14
      direct lattice vectors                 reciprocal lattice vectors
     7.221047664 -0.000105864 -0.000263530     0.138483004 -0.047831864 -0.009742223
     3.604308405 10.435827949 -0.003043485     0.000000356  0.095815230 -0.028735730
     2.409802796  4.155046635 13.854445756     0.000002634  0.000020138  0.072172499
  length of vectors
     7.221047670 11.040722499 14.663465800     0.146834398  0.100031498  0.072172502

VASP's OUTCAR for polymorph S7, relaxed in r2SCAN+D4
  FREE ENERGIE OF THE ION-ELECTRON SYSTEM (eV)
  ---------------------------------------------------
  free  energy   TOTEN  =      -593.15666133 eV
  energy  without entropy=     -593.15666133  energy(sigma->0) =     -593.15666133
  Edisp (eV):   -2.99503
  in kB      -0.35545    -0.31454    -0.26707     0.08440     0.02043    -0.12494
  external pressure =       -0.31 kB  Pullay stress =        0.00 kB
 VOLUME and BASIS-vectors are now :
 -----------------------------------------------------------------------------
  energy-cutoff  :      600.00
  volume of cell :     1058.70
      direct lattice vectors                 reciprocal lattice vectors
     7.242391189  0.000030006 -0.000853335     0.138075004 -0.047688083 -0.009652662
     3.615158506 10.467822820 -0.002835883    -0.000003756  0.095524421 -0.028515849
     2.415877514  4.168480271 13.963553693     0.000008437  0.000016486  0.071608626
  length of vectors
     7.242391240 11.074506474 14.771375145     0.146396837  0.099689862  0.071608628

VASP's OUTCAR for polymorph S8, relaxed in r2SCAN+D3(BJ)
  FREE ENERGIE OF THE ION-ELECTRON SYSTEM (eV)
  ---------------------------------------------------
  free  energy   TOTEN  =      -594.14732576 eV
  energy  without entropy=     -594.14732576  energy(sigma->0) =     -594.14732576
 Edisp (eV)   -4.03529
  in kB      -0.34074    -0.34570    -0.19692     0.00000    -0.00000     0.17858
  external pressure =       -0.29 kB  Pullay stress =        0.00 kB
 VOLUME and BASIS-vectors are now :
 -----------------------------------------------------------------------------
  energy-cutoff  :      600.00
  volume of cell :     1043.87
      direct lattice vectors                 reciprocal lattice vectors
    -7.219715458 -0.000000000  0.003530757    -0.138521648 -0.047898770 -0.024607283
    -3.609857729 10.438681472  0.001765378    -0.000000000  0.095797539 -0.000000000
     2.460736351 -0.000000000-13.852209896    -0.000035307  0.000000000 -0.072196919
  length of vectors
     7.219716321 11.045231859 14.069077524     0.148620515  0.095797539  0.072196928

VASP's OUTCAR for polymorph S8, relaxed in r2SCAN+D4
  FREE ENERGIE OF THE ION-ELECTRON SYSTEM (eV)
  ---------------------------------------------------
  free  energy   TOTEN  =      -593.15480155 eV
  energy  without entropy=     -593.15480155  energy(sigma->0) =     -593.15480155
  Edisp (eV):   -2.99502
  in kB      -0.35781    -0.36969    -0.18929     0.00000    -0.00000     0.17112
  external pressure =       -0.31 kB  Pullay stress =        0.00 kB
 VOLUME and BASIS-vectors are now :
 -----------------------------------------------------------------------------
  energy-cutoff  :      600.00
  volume of cell :     1058.70
      direct lattice vectors                 reciprocal lattice vectors
    -7.241511179 -0.000000000  0.003267121    -0.138103734 -0.047751805 -0.024405586
    -3.620755589 10.470808285  0.001633560    -0.000000000  0.095503611 -0.000000000
     2.467640729 -0.000000000-13.963622836    -0.000032313  0.000000000 -0.071620363
  length of vectors
     7.241511916 11.079156098 14.179986371     0.148150292  0.095503611  0.071620370

VASP's OUTCAR for polymorph S8, relaxed in r2SCAN+rVV10
  FREE ENERGIE OF THE ION-ELECTRON SYSTEM (eV)
  ---------------------------------------------------
  free  energy   TOTEN  =      -584.64526484 eV
  energy  without entropy=     -584.64526484  energy(sigma->0) =     -584.64526484
  in kB      -0.34593    -0.26168    -0.05297     0.00000    -0.00000     0.37063
  external pressure =       -0.22 kB  Pullay stress =        0.00 kB
 VOLUME and BASIS-vectors are now :
 -----------------------------------------------------------------------------
  energy-cutoff  :      600.00
  volume of cell :     1041.47
      direct lattice vectors                 reciprocal lattice vectors
    -7.223878854 -0.000000000  0.005464591    -0.138448325 -0.047895247 -0.024507602
    -3.611939427 10.439449176  0.002732296    -0.000000000  0.095790495 -0.000000000
     2.444953927 -0.000000000-13.812031481    -0.000054776  0.000000000 -0.072410342
  length of vectors
     7.223880921 11.046638086 14.026760615     0.148534561  0.095790495  0.072410363

VASP's OUTCAR for polymorph S9, relaxed in r2SCAN+D3(BJ)
  FREE ENERGIE OF THE ION-ELECTRON SYSTEM (eV)
  ---------------------------------------------------
  free  energy   TOTEN  =      -594.14378438 eV
  energy  without entropy=     -594.14378438  energy(sigma->0) =     -594.14378438
 Edisp (eV)   -4.04855
  in kB      -0.28993    -0.37763     0.01011    -0.08694     0.01277     0.17948
  external pressure =       -0.22 kB  Pullay stress =        0.00 kB
 VOLUME and BASIS-vectors are now :
 -----------------------------------------------------------------------------
  energy-cutoff  :      600.00
  volume of cell :     1040.82
      direct lattice vectors                 reciprocal lattice vectors
     7.220091326 -0.000210173  0.015271704     0.138423205  0.047869876  0.038101929
    -3.605852194 10.434781958 -0.009923459    -0.000058742  0.095840706  0.029090586
    -2.351361822 -4.193498552 13.810988167    -0.000153106  0.000015931  0.072384886
  length of vectors
     7.220107481 11.040241982 14.623875228     0.151341553  0.100158407  0.072385049

VASP's OUTCAR for polymorph S9, relaxed in r2SCAN+D4
  FREE ENERGIE OF THE ION-ELECTRON SYSTEM (eV)
  ---------------------------------------------------
  free  energy   TOTEN  =      -593.14969988 eV
  energy  without entropy=     -593.14969988  energy(sigma->0) =     -593.14969988
  Edisp (eV):   -3.00409
  in kB      -0.30827    -0.45804    -0.01138    -0.07470     0.01807     0.18990
  external pressure =       -0.26 kB  Pullay stress =        0.00 kB
 VOLUME and BASIS-vectors are now :
 -----------------------------------------------------------------------------
  energy-cutoff  :      600.00
  volume of cell :     1055.75
      direct lattice vectors                 reciprocal lattice vectors
     7.240856990 -0.000341011  0.015656311     0.138025728  0.047728912  0.037794263
    -3.616411095 10.467963461 -0.012349220    -0.000057930  0.095543614  0.028873069
    -2.357399406 -4.209703151 13.925561272    -0.000155232  0.000031067  0.071793504
  length of vectors
     7.240873924 11.075054886 14.737713164     0.150856080  0.099811020  0.071793679

VASP's OUTCAR for polymorph S6, relaxed in r2SCAN+D3(BJ)
  FREE ENERGIE OF THE ION-ELECTRON SYSTEM (eV)
  ---------------------------------------------------
  free  energy   TOTEN  =      -594.16193011 eV
  energy  without entropy=     -594.16193011  energy(sigma->0) =     -594.16193011
 Edisp (eV)   -4.04660
  in kB      -0.01396    -0.38776    -0.23054    -0.11109    -0.00937    -0.02238
  external pressure =       -0.21 kB  Pullay stress =        0.00 kB
 VOLUME and BASIS-vectors are now :
 -----------------------------------------------------------------------------
  energy-cutoff  :      600.00
  volume of cell :     1041.88
      direct lattice vectors                 reciprocal lattice vectors
     7.206406594 -0.003467703 -0.006480876     0.138766142  0.000400922  0.000593953
    -0.031395923 10.848026415  0.012599656     0.000077347  0.092140258  0.036705211
    -0.041686848 -5.306726084 13.321441919     0.000067437 -0.000086953  0.075032521
  length of vectors
     7.206410342 10.848079164 14.339591846     0.138767992  0.099182184  0.075032602

VASP's OUTCAR for polymorph S6, relaxed in r2SCAN+D4
  FREE ENERGIE OF THE ION-ELECTRON SYSTEM (eV)
  ---------------------------------------------------
  free  energy   TOTEN  =      -593.16535307 eV
  energy  without entropy=     -593.16535307  energy(sigma->0) =     -593.16535307
  Edisp (eV):   -2.99914
  in kB      -0.06943    -0.36530    -0.24871    -0.11438     0.01176    -0.04518
  external pressure =       -0.23 kB  Pullay stress =        0.00 kB
 VOLUME and BASIS-vectors are now :
 -----------------------------------------------------------------------------
  energy-cutoff  :      600.00
  volume of cell :     1057.63
      direct lattice vectors                 reciprocal lattice vectors
     7.227301277 -0.005175810 -0.008244795     0.138365251  0.000429474  0.000622212
    -0.034038444 10.909001094  0.039543857     0.000106898  0.091536381  0.036242149
    -0.043775165 -5.303559510 13.395268817     0.000084848 -0.000269958  0.074546617
  length of vectors
     7.227307834 10.909125868 14.407042945     0.138367316  0.098450058  0.074547154

VASP's OUTCAR for polymorph S6, relaxed in r2SCAN+rVV10
  FREE ENERGIE OF THE ION-ELECTRON SYSTEM (eV)
  ---------------------------------------------------
  free  energy   TOTEN  =      -584.65848238 eV
  energy  without entropy=     -584.65848238  energy(sigma->0) =     -584.65848238
  in kB       0.09796    -0.24163    -0.04144    -0.14316     0.04829    -0.15505
  external pressure =       -0.06 kB  Pullay stress =        0.00 kB
 VOLUME and BASIS-vectors are now :
 -----------------------------------------------------------------------------
  energy-cutoff  :      600.00
  volume of cell :     1038.74
      direct lattice vectors                 reciprocal lattice vectors
     7.209624755  0.001387213  0.001255819     0.138703318  0.000360640  0.000496130
    -0.028287119 10.833108380  0.033584240    -0.000024215  0.092194297  0.037175327
    -0.033586051 -5.356113052 13.283064374    -0.000013052 -0.000233134  0.075189794
  length of vectors
     7.209624998 10.833197369 14.322320839     0.138704674  0.099407213  0.075190156

VASP's OUTCAR for MgI2, relaxed in r2SCAN+D3(BJ)
  FREE ENERGIE OF THE ION-ELECTRON SYSTEM (eV)
  ---------------------------------------------------
  free  energy   TOTEN  =       -57.3590465901 eV
  energy  without entropy=      -57.3590465901  energy(sigma->0) =      -57.35904659
 Edisp (eV)   -0.43003
  in kB      -0.54720    -0.54720    -0.06110    -0.00000     0.00000    -0.00000
  external pressure =       -0.39 kB  Pullay stress =        0.00 kB
 VOLUME and BASIS-vectors are now :
 -----------------------------------------------------------------------------
  energy-cutoff  :      600.00
  volume of cell :      102.98
      direct lattice vectors                 reciprocal lattice vectors
     4.152403389  0.000000000  0.000000000     0.240824387  0.139040025  0.000000000
    -2.076201694  3.596086821  0.000000000    -0.000000000  0.278080049  0.000000000
     0.000000000  0.000000000  6.896403914     0.000000000  0.000000000  0.145003108
  length of vectors
     4.152403389  4.152403389  6.896403914     0.278080049  0.278080049  0.145003108

VASP's OUTCAR for MgI2, relaxed in r2SCAN+D4
  FREE ENERGIE OF THE ION-ELECTRON SYSTEM (eV)
  ---------------------------------------------------
  free  energy   TOTEN  =       -57.2371643099 eV
  energy  without entropy=      -57.2371643099  energy(sigma->0) =      -57.23716431
  Edisp (eV):   -0.30246
  in kB      -0.62474    -0.62474    -0.11990     0.00000     0.00000    -0.00000
  external pressure =       -0.46 kB  Pullay stress =        0.00 kB
 VOLUME and BASIS-vectors are now :
 -----------------------------------------------------------------------------
  energy-cutoff  :      600.00
  volume of cell :      104.64
      direct lattice vectors                 reciprocal lattice vectors
     4.164107626  0.000000000  0.000000000     0.240147491  0.138649219  0.000000000
    -2.082053813  3.606222988  0.000000000    -0.000000000  0.277298438  0.000000000
     0.000000000  0.000000000  6.968290574     0.000000000  0.000000000  0.143507219
  length of vectors
     4.164107626  4.164107626  6.968290574     0.277298438  0.277298438  0.143507219

VASP's OUTCAR for TeI4, relaxed in r2SCAN+D3(BJ)
  FREE ENERGIE OF THE ION-ELECTRON SYSTEM (eV)
  ---------------------------------------------------
  free  energy   TOTEN  =     -2001.13762329 eV
  energy  without entropy=    -2001.13762329  energy(sigma->0) =    -2001.13762329
 Edisp (eV)  -11.68772
  in kB      -0.23215    -0.77725    -0.30672     0.00000     0.00000     0.00000
  external pressure =       -0.44 kB  Pullay stress =        0.00 kB
 VOLUME and BASIS-vectors are now :
 -----------------------------------------------------------------------------
  energy-cutoff  :      600.00
  volume of cell :     3416.15
      direct lattice vectors                 reciprocal lattice vectors
   -13.717320415  0.000000000  0.000000000    -0.072900535  0.000000000  0.000000000
     0.000000000  0.000000000-14.690592099     0.000000000  0.000000000 -0.068070776
     0.000000000-16.952306833  0.000000000     0.000000000 -0.058989022  0.000000000
  length of vectors
    13.717320415 14.690592099 16.952306833     0.072900535  0.068070776  0.058989022

VASP's OUTCAR for TeI4, relaxed in r2SCAN+D4
  FREE ENERGIE OF THE ION-ELECTRON SYSTEM (eV)
  ---------------------------------------------------
  free  energy   TOTEN  =     -1999.01268053 eV
  energy  without entropy=    -1999.01268053  energy(sigma->0) =    -1999.01268053
  Edisp (eV):   -9.44015
  in kB      -0.26626    -0.82823    -0.41440     0.00000     0.00000     0.00000
  external pressure =       -0.50 kB  Pullay stress =        0.00 kB
 VOLUME and BASIS-vectors are now :
 -----------------------------------------------------------------------------
  energy-cutoff  :      600.00
  volume of cell :     3461.22
      direct lattice vectors                 reciprocal lattice vectors
   -13.783733832  0.000000000  0.000000000    -0.072549283  0.000000000  0.000000000
     0.000000000  0.000000000-14.752131059     0.000000000  0.000000000 -0.067786816
     0.000000000-17.021877595  0.000000000     0.000000000 -0.058747926  0.000000000
  length of vectors
    13.783733832 14.752131059 17.021877595     0.072549283  0.067786816  0.058747926

VASP's OUTCAR for Te, relaxed in r2SCAN+D3(BJ)
  FREE ENERGIE OF THE ION-ELECTRON SYSTEM (eV)
  ---------------------------------------------------
  free  energy   TOTEN  =       -76.83049705 eV
  energy  without entropy=      -76.83049705  energy(sigma->0) =      -76.83049705
 Edisp (eV)   -0.60159
  in kB      -0.64054    -0.64054     0.95279     0.00000     0.00000     0.00000
  external pressure =       -0.11 kB  Pullay stress =        0.00 kB
 VOLUME and BASIS-vectors are now :
 -----------------------------------------------------------------------------
  energy-cutoff  :      600.00
  volume of cell :      102.82
      direct lattice vectors                 reciprocal lattice vectors
     4.483476727 -0.000000000  0.000000000     0.223041193  0.128772893 -0.000000000
    -2.241738363  3.882804743  0.000000000     0.000000000  0.257545786 -0.000000000
     0.000000000  0.000000000  5.906371618    -0.000000000 -0.000000000  0.169308683
  length of vectors
     4.483476727  4.483476727  5.906371618     0.257545786  0.257545786  0.169308683

VASP's OUTCAR for Te, relaxed in r2SCAN+D4
  FREE ENERGIE OF THE ION-ELECTRON SYSTEM (eV)
  ---------------------------------------------------
  free  energy   TOTEN  =       -76.70912786 eV
  energy  without entropy=      -76.70912786  energy(sigma->0) =      -76.70912786
  Edisp (eV):   -0.47290
  in kB      -0.66347    -0.66347     0.65274     0.00000     0.00000     0.00000
  external pressure =       -0.22 kB  Pullay stress =        0.00 kB
 VOLUME and BASIS-vectors are now :
 -----------------------------------------------------------------------------
  energy-cutoff  :      600.00
  volume of cell :      104.22
      direct lattice vectors                 reciprocal lattice vectors
     4.514283443 -0.000000000  0.000000000     0.221519099  0.127894111 -0.000000000
    -2.257141722  3.909484142  0.000000000     0.000000000  0.255788223 -0.000000000
     0.000000000  0.000000000  5.905073243    -0.000000000 -0.000000000  0.169345910
  length of vectors
     4.514283443  4.514283443  5.905073243     0.255788223  0.255788223  0.169345910

VASP's OUTCAR for Te, relaxed in r2SCAN+rVV10
  FREE ENERGIE OF THE ION-ELECTRON SYSTEM (eV)
  ---------------------------------------------------
  free  energy   TOTEN  =       -75.7441150332 eV
  energy  without entropy=      -75.7440773149  energy(sigma->0) =      -75.74409617
  in kB       -0.5643528     -0.5643528     -0.0990035      0.0000000      0.0000000      0.0000000
  external PRESSURE =      -0.4092364 kB  Pullay stress =       0.0000000 kB
 VOLUME and BASIS-vectors are now :
 -----------------------------------------------------------------------------
  energy-cutoff  :      600.00
  volume of cell :      103.57
      direct lattice vectors                 reciprocal lattice vectors
     4.485009295 -0.000000000  0.000000000     0.222964978  0.128728890  0.000000000
    -2.242504647  3.884131985  0.000000000     0.000000000  0.257457780  0.000000000
     0.000000000  0.000000000  5.945285683     0.000000000  0.000000000  0.168200496
  length of vectors
     4.485009295  4.485009295  5.945285683     0.257457780  0.257457780  0.168200496

VASP's OUTCAR for I2 gas, relaxed in r2SCAN+D3(BJ)
  FREE ENERGIE OF THE ION-ELECTRON SYSTEM (eV)
  ---------------------------------------------------
  free  energy   TOTEN  =       -48.65975837 eV
  energy  without entropy=      -48.65975837  energy(sigma->0) =      -48.65975837
 Edisp (eV)   -0.01317
  in kB      -0.01304    -0.01306    -0.01501    -0.00027    -0.00021     0.00012
  external pressure =       -0.01 kB  Pullay stress =        0.00 kB
 VOLUME and BASIS-vectors are now :
 -----------------------------------------------------------------------------
  energy-cutoff  :      600.00
  volume of cell :     2071.44
      direct lattice vectors                 reciprocal lattice vectors
    12.469020000 -0.000000000 -0.000000000     0.080198765 -0.000000000 -0.000000000
     0.000000000 12.661640000 -0.000000000     0.000000000  0.078978710 -0.000000000
     0.000000000  0.000000000 13.120460000     0.000000000  0.000000000  0.076216840
  length of vectors
    12.469020000 12.661640000 13.120460000     0.080198765  0.078978710  0.076216840

VASP's OUTCAR for I2 gas, relaxed in r2SCAN+D4
  FREE ENERGIE OF THE ION-ELECTRON SYSTEM (eV)
  ---------------------------------------------------
  free  energy   TOTEN  =       -48.65735192 eV
  energy  without entropy=      -48.65735192  energy(sigma->0) =      -48.65735192
  Edisp (eV):   -0.01076
  in kB      -0.01305    -0.01310    -0.01515    -0.00030    -0.00028     0.00016
  external pressure =       -0.01 kB  Pullay stress =        0.00 kB
 VOLUME and BASIS-vectors are now :
 -----------------------------------------------------------------------------
  energy-cutoff  :      600.00
  volume of cell :     2071.44
      direct lattice vectors                 reciprocal lattice vectors
    12.469020000 -0.000000000 -0.000000000     0.080198765 -0.000000000 -0.000000000
     0.000000000 12.661640000 -0.000000000     0.000000000  0.078978710 -0.000000000
     0.000000000  0.000000000 13.120460000     0.000000000  0.000000000  0.076216840
  length of vectors
    12.469020000 12.661640000 13.120460000     0.080198765  0.078978710  0.076216840

VASP's OUTCAR for I2 gas, relaxed in r2SCAN+rVV10
  FREE ENERGIE OF THE ION-ELECTRON SYSTEM (eV)
  ---------------------------------------------------
  free  energy   TOTEN  =       -47.9032940774 eV
  energy  without entropy=      -47.9032940774  energy(sigma->0) =      -47.90329408
  in kB       -0.0128355     -0.0129833     -0.0153258     -0.0000856      0.0002359     -0.0001683
  external PRESSURE =      -0.0137148 kB  Pullay stress =       0.0000000 kB
 VOLUME and BASIS-vectors are now :
 -----------------------------------------------------------------------------
  energy-cutoff  :      600.00
  volume of cell :     2071.44
      direct lattice vectors                 reciprocal lattice vectors
    12.469020000  0.000000000  0.000000000     0.080198765 -0.000000000 -0.000000000
     0.000000000 12.661640000 -0.000000000     0.000000000  0.078978710 -0.000000000
     0.000000000  0.000000000 13.120460000     0.000000000  0.000000000  0.076216840
  length of vectors
    12.469020000 12.661640000 13.120460000     0.080198765  0.078978710  0.076216840
